# The insertion of one atom for S1: Ba4SnW3O14

Its self-consistent runs, the preliminary ones and those for corrections included. Energies and band edges depend on the cutoff and k-points, and different programs and functionals share no zero
| Program | Functional | Cutoff (eV) | Cell | Å³/atom | k-points | Energy (eV) | Pressure (GPa) | Largest force (eV/Å) |
| --- | --- | --- | --- | --- | --- | --- | --- | --- |
| VASP | r2scan+rvv10 | 600 | Ba4Sn1W3O15 | 15.077 | 8 | −442.28099 | 2.169 | 3.0167 |
| VASP | r2scan+rvv10 (spin) | 600 | Ba4Sn1W3O15 | 15.077 | 8 | −442.28099 | 2.172 | 3.0177 |
| VASP | r2scan+rvv10 (spin) | 600 | Ba4Sn1W3O15 | 15.077 | 8 | −442.28099 | 2.171 | 3.0178 |
| VASP | r2scan+rvv10 | 600 | Ba4Sn1W3O15 | 15.072 | 8 | −442.86178 | −0.017 | 0.0387 |
| VASP | r2scan+rvv10 (spin) | 600 | Ba4Sn1W3O15 | 15.070 | 8 | −442.86222 | −0.007 | 0.0317 |
| VASP | r2scan+rvv10 (spin) | 600 | Ba4Sn1W3O15 | 15.058 | 8 | −442.86127 | 0.010 | 0.0388 |
| VASP | r2scan+rvv10 (spin) | 600 | Ba4Sn1W3O15 | 15.082 | 8 | −442.86237 | 0.011 | 0.0231 |
| VASP | r2scan+rvv10 (spin) | 600 | Ba4Sn1W3O15 | 15.087 | 8 | −442.86241 | 0.010 | 0.0199 |
| VASP | r2scan+rvv10 | 600 | Ba4Sn1W3O15 | 15.098 | 8 | −442.86253 | −0.065 | 0.0105 |
| VASP | r2scan+rvv10 | 600 | Ba4Sn1W3O15 | 15.098 | 19 | −442.86293 | −0.067 | 0.0113 |
| VASP | r2scan+rvv10 | 600 | Ba4Sn1W3O14 | 15.237 | 6 | −434.78411 | 0.026 | 0.0081 |
| VASP | r2scan+rvv10 | 600 | Ba4Sn1W3O14 | 15.237 | 14 | −434.78405 | −0.024 | 0.0089 |
| VASP | r2scan+rvv10 | 600 | Ba4Sn1W3O14 | 15.226 | 8 | −434.78429 | −0.026 | 0.0085 |
| VASP | r2scan+rvv10 | 600 | Ba4Sn1W3O14 | 15.226 | 19 | −434.78404 | −0.004 | 0.0082 |
| VASP | r2scan+rvv10 | 600 | Ba4Sn1W3O15 | 15.098 | 19 | −442.86274 | −0.072 | 0.0112 |
| VASP | r2scan+rvv10 (spin) | 500 | Ba1Sn1O3 | 14.081 | 10 | −81.70146 |  | 0.0000 |
| VASP | r2scan+rvv10 | 600 | Ba1Sn1O3 | 13.992 | 8 | −81.70229 | 0.021 | 0.0000 |
| VASP | r2scan+rvv10 | 600 | Ba1Sn1O3 | 13.992 | 20 | −81.71220 | 0.075 | 0.0000 |
| VASP | r2scan+rvv10 (spin) | 500 | Ba2W2O8 | 16.883 | 8 | −241.88504 |  | 0.1497 |
| VASP | r2scan+rvv10 | 600 | Ba2W2O8 | 16.572 | 5 | −241.91965 | −0.151 | 0.0100 |
| VASP | r2scan+rvv10 | 600 | Ba2W2O8 | 16.572 | 24 | −241.92040 | −0.120 | 0.0096 |
| VASP | r2scan+rvv10 (spin) | 500 | Sn12O24 | 12.013 | 6 | −499.65001 |  | 0.0407 |
| VASP | r2scan+rvv10 | 600 | Sn12O24 | 11.934 | 6 | −499.66321 | 0.078 | 0.0116 |
| VASP | r2scan+rvv10 | 600 | Sn12O24 | 11.934 | 18 | −499.67825 | 0.017 | 0.0098 |
| VASP | r2scan+rvv10 (spin) | 500 | Ba6W4O18 | 14.838 | 6 | −563.83253 |  | 0.0820 |
| VASP | r2scan+rvv10 | 600 | Ba6W4O18 | 14.630 | 6 | −563.89474 | −0.031 | 0.0174 |
| VASP | r2scan+rvv10 | 600 | Ba6W4O18 | 14.630 | 12 | −563.89476 | −0.027 | 0.0175 |
| VASP | r2scan+rvv10 (spin) | 500 | Ba2W2O8 | 16.811 | 14 | −241.83627 |  | 0.5511 |
| VASP | r2scan+rvv10 | 600 | Ba2W2O8 | 16.542 | 8 | −241.91957 | −0.037 | 0.0166 |
| VASP | r2scan+rvv10 | 600 | Ba2W2O8 | 16.542 | 40 | −241.92045 | −0.040 | 0.0167 |
